# Excerpts of the magnetic runs: Cs6SrCaEuHg2PbCl18 (part 1 of 2)

The nominal charges in Cs6SrCaEuHg2PbCl18 are Cs +1, Sr +2, Ca +2, Eu +2, Hg +2, Pb +2 and Cl -1.

Starting structure, polymorph F2 (state F2-1), from a relaxation in r²SCAN+rVV10 that didn't meet its tolerances
atoms  volume (Å³ an atom)
60     32.054

Our DFT code, linear response in r²SCAN+U, polymorph F2, in a first state, with U in = Eu 4.0 eV, cell repeated 1×1×1
Crystal: 60 atoms, lattice volume = 1923.258 Å³
Eu (atom 52 and its equivalents): n₀ = 6.7730, χ₀ = -2.9318 eV⁻¹, χ = -0.1176 eV⁻¹, U = 8.278 eV
Eu (atom 53 and its equivalents): n₀ = 6.7677, χ₀ = -2.8866 eV⁻¹, χ = -0.1218 eV⁻¹, U = 7.979 eV

Our DFT code, linear response in r²SCAN+U, polymorph F2, in the lowest state of an earlier search, with U in = Eu 8.13 eV, cell repeated 1×1×1
Crystal: 60 atoms, lattice volume = 1923.258 Å³
Eu (atom 52 and its equivalents): n₀ = 7.0000, χ₀ = -0.0292 eV⁻¹, χ = -0.0221 eV⁻¹, U = 11.063 eV
Eu (atom 53 and its equivalents): n₀ = 7.0025, χ₀ = -0.0122 eV⁻¹, χ = -0.0109 eV⁻¹, U = 9.366 eV

Mean energy of the shell's filled levels (eV), polymorph F2, and the U at which r²SCAN+U meets HSE06: U in + (HSE06 − at U in) / (at U in + 1 − at U in)
element  measured from                       HSE06  at U in  at U in + 1  U (eV)
Eu       the mean of the filled Cl p levels  2.574  2.147    1.682        7.21

Our DFT code, linear response in r²SCAN+U, polymorph F2, in the lowest state of an earlier search, with U in = Eu 7.21 eV, cell repeated 1×1×1
Crystal: 60 atoms, lattice volume = 1923.258 Å³
Eu (atom 52 and its equivalents): n₀ = 6.9624, χ₀ = -0.8135 eV⁻¹, χ = -0.0903 eV⁻¹, U = 9.921 eV
Eu (atom 53 and its equivalents): n₀ = 6.9849, χ₀ = -0.3888 eV⁻¹, χ = -0.0750 eV⁻¹, U = 10.856 eV

Our DFT code, linear response in r²SCAN+U, polymorph F2, in the lowest state of the search below, with U in = Eu 10.39 eV, cell repeated 1×1×1
Crystal: 60 atoms, lattice volume = 1923.258 Å³
Eu (atom 52 and its equivalents): n₀ = 7.0053, χ₀ = -0.0039 eV⁻¹, χ = -0.0038 eV⁻¹, U = 6.327 eV
Eu (atom 53 and its equivalents): n₀ = 7.0049, χ₀ = -0.0039 eV⁻¹, χ = -0.0038 eV⁻¹, U = 6.209 eV

Mean energy of the shell's filled levels (eV), polymorph F2, and the U at which r²SCAN+U meets HSE06: U in + (HSE06 − at U in) / (at U in + 1 − at U in)
element  measured from                       HSE06  at U in  at U in + 1  U (eV)
Eu       the mean of the filled Cl p levels  2.574  1.073    0.582        7.33



Occupation-matrix control in r²SCAN+U, polymorph F2, Eu with 7 electrons: 1 of 1 starts converged (its two orbital bases give 1 distinct high-spin filling), and the lowest 1 are listed
start                                              above lowest (eV an ion)  gap (eV)  moments (μB)
↑ x3 y3 z3 x(y2-z2) y(z2-x2) z(x2-y2) xyz, ↓ none  0.0000                    0.78      Eu +6.86,+6.86

The routes to the ground state at that U, polymorph F2. Each is named for its start, which the run is free to leave. The fillings tried have the nominal charge's count of electrons, or one within an electron of it. Where none of them beat the state that the search began with, an element's lowest filling is that state's
route                          E (eV)         gap (eV)  moments (μB)
lowest of all                  -214828.16068  0.816     Eu +6.86,-6.86
each element's lowest filling  -214828.15982  0.784     Eu +6.86,+6.86
Our code's search              -214828.16068  0.816     Eu +6.86,-6.86
U-ramping                      not converged            none

The state that goes on, after relaxation of the cell and atoms in r²SCAN+U+D4, polymorph F2
state      atoms  volume (Å³ an atom)  space group  E (eV)         gap (eV)  moments (μB)
filling 1  60     33.012               P1           -214832.78623  2.012     Eu +6.88,+6.88

The primitive cell to which the supercells and wavevectors below refer, and its spins, polymorph F2
a =   7.6651  -0.0230   0.0146  (Å; length 7.665)
b =  -3.8679  12.8212  -0.0627  (Å; length 13.392)
c =  -3.7757  -3.1575  20.1795  (Å; length 20.771)
element  fractional position   moment (μB)
Eu       0.4946 0.4929 0.4967  +6.88
Eu       0.9159 0.2461 0.5841  +6.88

Collinear spin orders in r²SCAN+U, polymorph F2: the lowest 11 of 11, each against parallel spins in its own supercell (rows of the matrix on the primitive cell)
supercell    spins  above parallel (meV a primitive cell)  gap (eV)
100/010/001  ud     -0.869                                 2.01
100/011/002  uddu   -0.867                                 2.02
101/011/002  uddu   -0.455                                 2.02
101/010/002  uddu   -0.455                                 2.02
100/010/002  uuud   -0.435                                 2.01
101/011/002  uuud   -0.434                                 2.02
101/010/002  uuud   -0.434                                 2.02
100/011/002  uuud   -0.434                                 2.02
101/010/002  uudd   -0.414                                 2.02
101/011/002  uudd   -0.413                                 2.02
100/011/002  uudd   -0.001                                 2.02

The order that is called the lowest from here on, polymorph F2
ud in 100/010/001

Heisenberg fit, E = −Σ J s·s′ over pairs of unit spins within 13.68 Å, polymorph F2: 11 orders, rms energy 0.524 meV, rms miss of an order that is left out 0.001 meV
pair   distance (Å)  pairs a cell  J (meV)         error (meV)
Eu–Eu  5.42–5.42     1             -0.206          0.004
Eu–Eu  5.47–5.47     1             -0.227          0.004
Eu–Eu  7.67–7.67     2             0.000           0.000
Eu–Eu  9.53–9.53     1             -0.000          0.000
Eu–Eu  12.10–12.10   1             not determined
Eu–Eu  12.16–12.16   1             not determined
Eu–Eu  12.20–12.20   1             not determined
Eu–Eu  12.25–12.25   1             not determined
Eu–Eu  13.35–13.35   2             0.000           0.000
Eu–Eu  13.39–13.39   2             0.000           0.000

Our DFT code, HSE06, polymorph F2, the lowest order, run in supercell 100/011/002
Crystal: 120 atoms, lattice volume = 3961.466 Å³
Magnetization: 0.0000 μB (542.0000 up, 542.0000 down)
Absolute magnetization: 28.3328 μB (∫|ρ↑−ρ↓|, with the PAW one-centre terms)
E sigma→0 (E₀):  -428919.380467 eV

Our DFT code, HSE06, polymorph F2, a rival (uddu in 100/011/002), run in supercell 100/011/002
Crystal: 120 atoms, lattice volume = 3961.466 Å³
Magnetization: 0.0000 μB (542.0000 up, 542.0000 down)
Absolute magnetization: 28.3334 μB (∫|ρ↑−ρ↓|, with the PAW one-centre terms)
E sigma→0 (E₀):  -428919.380466 eV

That rival above the lowest order, polymorph F2. It is the closest among the orders that fit one supercell with the lowest, kept their moments before the hybrid and differ from it in the fitted pairs' alignments. The hybrid's difference is rounded to a hundredth of a meV
functional  meV a primitive cell
r²SCAN+U    0.002
HSE06       0.000

Classical Monte Carlo on the fitted couplings, without anisotropy, polymorph F2. Those that aren't determined keep the damped fit's own values. The order parameter m is the root of the spins' share in their strongest wavevector, and the other columns are the largest cell's. χ is from the net moment's mean square with nothing subtracted, so in a cell with a net moment it grows with the cell
T (K)   m, 480 spins  m, 1344 spins  m, 4224 spins  C (k_B a spin)  χ (μB/T a spin)  net moment / saturation  wavevector
0.0337  0.630         0.678          0.662          1.07            2.11             0.001                    0 0 0.375
0.0447  0.614         0.536          0.493          0.95            2.05             0.001                    0 0 0.125
0.0593  0.563         0.545          0.443          1.04            2.34             0.002                    0 0 0.125
0.0787  0.491         0.514          0.364          0.98            2.31             0.002                    0 0 0.125
0.104   0.466         0.361          0.277          1.04            2.19             0.002                    0 0 0.375
0.139   0.443         0.317          0.256          0.87            1.98             0.002                    0 0 0.125
0.184   0.381         0.297          0.214          1.14            2.37             0.003                    0 0.083 0.125

Peaks in that Monte Carlo, polymorph F2
spins  peak of m's variance (K)  maximum of smoothed C (K)  its height (k_B a spin)
480    0.04                      0.12                       1.10
1344   0.06                      0.348                      1.06
4224   0.09                      0.171                      1.22
peak of m's variance for 8 sets of couplings drawn from the fit's errors, each cooled through half as many temperatures, 480 spins (K): 0.07, 0.07, 0.13, 0.07, 0.07, 0.07, 0.07, 0.07
their standard deviation (K): 0.02
m at the lowest temperature (0.0337 K), from the smallest cell to the largest: 0.630, 0.678, 0.662
the largest cell's strongest wavevector at the 14 temperatures below the peak: 0 0 0.125 at 9; 0 0 0.375 at 3; 0 0 0.25 at 2
its highest m there: 0.662, too low to establish an order with one wavevector

The lowest order after its own relaxation in r²SCAN+U+D4, polymorph F2
state         atoms  volume (Å³ an atom)  space group  E (eV)         gap (eV)  moments (μB)
lowest order  60     33.012               P1           -214832.78711  2.014     Eu +6.88,-6.88



Our DFT code, the lowest of the runs with spin–orbit coupling, polymorph F2. Fully relativistic potentials give this energy a zero of its own.
Magnetization: |M| = 0.0001 μB,  M = (-0.0000, +0.0000, +0.0000) μB
E sigma→0 (E₀):  -214448.903061 eV
--- Hubbard shell moments (per corrected site; Tr N in electrons; μ in μ_B) ---
  shell 0 (Eu): Tr N=7.0056  μ_S=(+0.6690, +4.0381, -5.6307)  μ_L=(+0.0008, +0.0049, -0.0068)  μ=(+0.6698, +4.0430, -5.6376)
  shell 1 (Eu): Tr N=7.0052  μ_S=(-0.6689, -4.0379, +5.6305)  μ_L=(-0.0007, -0.0049, +0.0069)  μ=(-0.6696, -4.0427, +5.6373)



Our DFT code, high-frequency dielectric tensor by linear response in HSE06, polymorph F2, and the hybrid's share of exact exchange
  2.878    0.014    0.002
  0.014    2.874    0.018
  0.002    0.018    2.929
3 / trace = 3 / 8.680 = 0.346
Our DFT code warned that the k-mesh looks too coarse for this response.

On the structure relaxed in r2SCAN+EpsX+D4, polymorph F2 (60 atoms, P1, 32.707 Å³ an atom). The gaps are between the points of a coarse k-mesh, and so are upper limits
method and order                E (eV)         gap (eV)  net moment (μB)  moments (μB)
r2SCAN+EpsX+D4, lowest order    -214802.58321  3.105     0.0              Eu +6.91,-6.91
r2SCAN+EpsX+D4, parallel spins  -214802.5829   3.08      14.0             Eu +6.91,+6.91
HSE06+D4, lowest order          -214469.39831  0.835     0.0              Eu +6.88,-6.88

The lowest order's own cell after that relaxation, and its moments over 0.3 μB, polymorph F2
a =   7.6305  -0.0291   0.0167  (Å; length 7.631)
b =  -3.8608  12.7875  -0.0640  (Å; length 13.358)
c =  -3.7506  -3.1460  20.1409  (Å; length 20.727)
element  fractional position   moment (μB)
Eu       0.4940 0.4927 0.4966  +6.91
Eu       0.9148 0.2450 0.5840  -6.91

Starting structure, polymorph F3 (state F3-358), from a relaxation in r²SCAN+rVV10 that didn't meet its tolerances
atoms  volume (Å³ an atom)
60     32.091

Our DFT code, linear response in r²SCAN+U, polymorph F3, in a first state, with U in = Eu 4.0 eV, cell repeated 1×1×1
Crystal: 60 atoms, lattice volume = 1925.453 Å³
Eu (atom 52 and its equivalents): n₀ = 6.8342, χ₀ = -3.8607 eV⁻¹, χ = -0.1245 eV⁻¹, U = 7.776 eV
Eu (atom 53 and its equivalents): n₀ = 6.8362, χ₀ = -2.3374 eV⁻¹, χ = -0.1286 eV⁻¹, U = 7.347 eV

Our DFT code, linear response in r²SCAN+U, polymorph F3, in the lowest state of an earlier search, with U in = Eu 7.56 eV, cell repeated 1×1×1
Crystal: 60 atoms, lattice volume = 1925.453 Å³
Eu (atom 52 and its equivalents): n₀ = 7.0021, χ₀ = -0.0108 eV⁻¹, χ = -0.0099 eV⁻¹, U = 8.330 eV
Eu (atom 53 and its equivalents): n₀ = 6.9973, χ₀ = -0.0177 eV⁻¹, χ = -0.0154 eV⁻¹, U = 8.459 eV

Mean energy of the shell's filled levels (eV), polymorph F3, and the U at which r²SCAN+U meets HSE06: U in + (HSE06 − at U in) / (at U in + 1 − at U in)
element  measured from                       HSE06  at U in  at U in + 1  U (eV)
Eu       the mean of the filled Cl p levels  2.903  2.107    1.642        5.85

Our DFT code, linear response in r²SCAN+U, polymorph F3, in the lowest state of an earlier search, with U in = Eu 5.85 eV, cell repeated 1×1×1
Crystal: 60 atoms, lattice volume = 1925.453 Å³
Eu (atom 52 and its equivalents): n₀ = 6.9815, χ₀ = -0.1407 eV⁻¹, χ = -0.0595 eV⁻¹, U = 9.688 eV
Eu (atom 53 and its equivalents): n₀ = 6.9677, χ₀ = -0.1291 eV⁻¹, χ = -0.0629 eV⁻¹, U = 8.142 eV

Our DFT code, linear response in r²SCAN+U, polymorph F3, in the lowest state of the search below, with U in = Eu 8.91 eV, cell repeated 1×1×1
Crystal: 60 atoms, lattice volume = 1925.453 Å³
Eu (atom 52 and its equivalents): n₀ = 7.0044, χ₀ = -0.0054 eV⁻¹, χ = -0.0052 eV⁻¹, U = 7.032 eV
Eu (atom 53 and its equivalents): n₀ = 7.0020, χ₀ = -0.0080 eV⁻¹, χ = -0.0075 eV⁻¹, U = 7.978 eV

Mean energy of the shell's filled levels (eV), polymorph F3, and the U at which r²SCAN+U meets HSE06: U in + (HSE06 − at U in) / (at U in + 1 − at U in)
element  measured from                       HSE06  at U in  at U in + 1  U (eV)
Eu       the mean of the filled Cl p levels  2.902  1.475    0.993        5.95



Occupation-matrix control in r²SCAN+U, polymorph F3, Eu with 7 electrons: 1 of 1 starts converged (its two orbital bases give 1 distinct high-spin filling), and the lowest 1 are listed
start                                              above lowest (eV an ion)  gap (eV)  moments (μB)
↑ x3 y3 z3 x(y2-z2) y(z2-x2) z(x2-y2) xyz, ↓ none  0.0000                    1.41      Eu +6.86,+6.85

The routes to the ground state at that U, polymorph F3. Each is named for its start, which the run is free to leave. The fillings tried have the nominal charge's count of electrons, or one within an electron of it. Where none of them beat the state that the search began with, an element's lowest filling is that state's
route                          E (eV)         gap (eV)  moments (μB)
lowest of all                  -214828.33384  1.41      Eu +6.86,+6.85
each element's lowest filling  -214828.33384  1.41      Eu +6.86,+6.85
Our code's search              -214828.33384  1.41      Eu +6.86,+6.85
U-ramping                      not converged            none

The state that goes on, after relaxation of the cell and atoms in r²SCAN+U+D4, polymorph F3
state      atoms  volume (Å³ an atom)  space group  E (eV)         gap (eV)  moments (μB)
filling 1  60     32.68                P1           -214832.70479  2.03      Eu +6.88,+6.88

The primitive cell to which the supercells and wavevectors below refer, and its spins, polymorph F3
a =  10.8671   0.0052   0.0033  (Å; length 10.867)
b =  -0.0065  10.9921   0.0043  (Å; length 10.992)
c =  -5.4082  -5.4815  16.4111  (Å; length 18.128)
element  fractional position   moment (μB)
Eu       0.6656 0.1621 0.8295  +6.88
Eu       0.9989 0.0000 0.4982  +6.88

Collinear spin orders in r²SCAN+U, polymorph F3: the lowest 14 of 14, each against parallel spins in its own supercell (rows of the matrix on the primitive cell)
supercell    spins  above parallel (meV a primitive cell)  gap (eV)
101/010/002  uudd   -0.010                                 2.03
200/010/001  uddu   -0.009                                 2.03
200/010/001  uudd   -0.008                                 2.03
101/010/002  uddu   -0.008                                 2.03
100/010/001  ud     0.003                                  2.02
100/010/002  uddu   0.004                                  2.02
101/011/002  uudd   0.014                                  2.03
110/020/001  uudd   0.014                                  2.03
110/020/001  uddu   0.014                                  2.03
101/011/002  uddu   0.014                                  2.03
100/011/002  uudd   0.020                                  2.03
100/020/001  uudd   0.020                                  2.03
100/020/001  uddu   0.024                                  2.03
100/011/002  uddu   0.024                                  2.03

The order that is called the lowest from here on, polymorph F3
uu in 100/010/001
It lies 0.010 meV a primitive cell above uudd in 101/010/002, and is taken because a near-tie goes to the earlier supercell in a fixed list, and to parallel spins.

Heisenberg fit, E = −Σ J s·s′ over pairs of unit spins within 12.28 Å, polymorph F3: 14 orders, rms energy 0.015 meV, rms miss of an order that is left out 0.001 meV
pair   distance (Å)  pairs a cell  J (meV)  error (meV)
Eu–Eu  7.67–7.67     1             0.001    0.000
Eu–Eu  7.70–7.70     1             0.001    0.000
Eu–Eu  10.87–10.87   2             -0.002   0.000
Eu–Eu  10.99–10.99   2             0.005    0.000
Eu–Eu  12.25–12.25   1             -0.000   0.000

Our DFT code, HSE06, polymorph F3, the lowest order, run in supercell 100/010/001
Crystal: 60 atoms, lattice volume = 1960.805 Å³
Magnetization: 14.0000 μB (278.0000 up, 264.0000 down)
Absolute magnetization: 14.1876 μB (∫|ρ↑−ρ↓|, with the PAW one-centre terms)
E sigma→0 (E₀):  -214459.370395 eV

Our DFT code, HSE06, polymorph F3, a rival (ud in 100/010/001), run in supercell 100/010/001
Crystal: 60 atoms, lattice volume = 1960.805 Å³
Magnetization: 0.0000 μB (271.0000 up, 271.0000 down)
Absolute magnetization: 14.1778 μB (∫|ρ↑−ρ↓|, with the PAW one-centre terms)
E sigma→0 (E₀):  -214459.370452 eV

That rival above the lowest order, polymorph F3. It is the closest among the orders that fit one supercell with the lowest, kept their moments before the hybrid and differ from it in the fitted pairs' alignments. The hybrid's difference is rounded to a hundredth of a meV
functional  meV a primitive cell
r²SCAN+U    0.003
HSE06       -0.060
other orders that lie below that rival in r²SCAN+U and weren't run in HSE06: 4, the nearest within 0.008 meV of the lowest

No Monte Carlo for polymorph F3, as the fit doesn't determine the couplings: the orders' rms energy is under a tenth of a meV
range of the orders' energies, a spin, over k_B (K): 0.197

The lowest order after its own relaxation in r²SCAN+U+D4, polymorph F3
state         atoms  volume (Å³ an atom)  space group  E (eV)         gap (eV)  moments (μB)
lowest order  60     32.68                P1           -214832.70479  2.03      Eu +6.88,+6.88


Our DFT code, the lowest of the runs with spin–orbit coupling, polymorph F3. Fully relativistic potentials give this energy a zero of its own.
Magnetization: |M| = 13.9514 μB,  M = (+3.4906, -0.5176, -13.4978) μB
E sigma→0 (E₀):  -214448.677328 eV
--- Hubbard shell moments (per corrected site; Tr N in electrons; μ in μ_B) ---
  shell 0 (Eu): Tr N=7.0054  μ_S=(+1.7411, -0.2582, -6.7329)  μ_L=(+0.0020, -0.0003, -0.0080)  μ=(+1.7431, -0.2585, -6.7409)
  shell 1 (Eu): Tr N=7.0043  μ_S=(+1.7406, -0.2581, -6.7308)  μ_L=(+0.0018, -0.0003, -0.0073)  μ=(+1.7423, -0.2584, -6.7381)

Our DFT code, high-frequency dielectric tensor by linear response in HSE06, polymorph F3, and the hybrid's share of exact exchange
  2.968    0.002    0.008
  0.002    3.112    0.017
  0.008    0.017    2.987
3 / trace = 3 / 9.067 = 0.331
Our DFT code warned that the k-mesh looks too coarse for this response.

On the structure relaxed in r2SCAN+EpsX+D4, polymorph F3 (60 atoms, P1, 32.459 Å³ an atom). The gaps are between the points of a coarse k-mesh, and so are upper limits
method and order              E (eV)         gap (eV)  net moment (μB)  moments (μB)
r2SCAN+EpsX+D4, lowest order  -214804.06074  2.782     14.0             Eu +6.91,+6.91
HSE06+D4, lowest order        -214469.67747  0.695     14.0             Eu +6.87,+6.88

The lowest order's own cell after that relaxation, and its moments over 0.3 μB, polymorph F3
a =  10.7794   0.0031   0.0119  (Å; length 10.779)
b =  -0.0085  11.0446   0.0076  (Å; length 11.045)
c =  -5.3505  -5.5016  16.3487  (Å; length 18.060)
element  fractional position   moment (μB)
Eu       0.6632 0.1596 0.8256  +6.91
Eu       0.9978 0.0005 0.4987  +6.91

Starting structure, polymorph F4 (state F4-316), from a relaxation in r²SCAN+rVV10 that didn't meet its tolerances
atoms  volume (Å³ an atom)
60     32.198

Our DFT code, linear response in r²SCAN+U, polymorph F4, in a first state, with U in = Eu 4.0 eV, cell repeated 1×1×1
Crystal: 60 atoms, lattice volume = 1931.855 Å³
Eu (atom 52 and its equivalents): n₀ = 6.8762, χ₀ = -1.7181 eV⁻¹, χ = -0.1169 eV⁻¹, U = 8.096 eV
Eu (atom 53 and its equivalents): n₀ = 6.8555, χ₀ = -1.8860 eV⁻¹, χ = -0.1188 eV⁻¹, U = 8.009 eV

Our DFT code, linear response in r²SCAN+U, polymorph F4, in the lowest state of an earlier search, with U in = Eu 8.05 eV, cell repeated 1×1×1
Crystal: 60 atoms, lattice volume = 1931.855 Å³
Eu (atom 52 and its equivalents): n₀ = 7.0046, χ₀ = -0.0051 eV⁻¹, χ = -0.0049 eV⁻¹, U = 6.529 eV
Eu (atom 53 and its equivalents): n₀ = 7.0056, χ₀ = -0.0044 eV⁻¹, χ = -0.0043 eV⁻¹, U = 6.179 eV

Mean energy of the shell's filled levels (eV), polymorph F4, and the U at which r²SCAN+U meets HSE06: U in + (HSE06 − at U in) / (at U in + 1 − at U in)
element  measured from                       HSE06  at U in  at U in + 1  U (eV)
Eu       the mean of the filled Cl p levels  3.271  2.039    1.551        5.52

Our DFT code, linear response in r²SCAN+U, polymorph F4, in the lowest state of an earlier search, with U in = Eu 5.52 eV, cell repeated 1×1×1
Crystal: 60 atoms, lattice volume = 1931.855 Å³
Eu (atom 52 and its equivalents): n₀ = 6.9721, χ₀ = -0.5593 eV⁻¹, χ = -0.0868 eV⁻¹, U = 9.755 eV
Eu (atom 53 and its equivalents): n₀ = 6.9549, χ₀ = -1.0499 eV⁻¹, χ = -0.0995 eV⁻¹, U = 9.130 eV

Our DFT code, linear response in r²SCAN+U, polymorph F4, in the lowest state of the search below, with U in = Eu 9.44 eV, cell repeated 1×1×1
Crystal: 60 atoms, lattice volume = 1931.855 Å³
Eu (atom 52 and its equivalents): n₀ = 7.0051, χ₀ = -0.0037 eV⁻¹, χ = -0.0037 eV⁻¹, U = 5.342 eV
Eu (atom 53 and its equivalents): n₀ = 7.0057, χ₀ = -0.0034 eV⁻¹, χ = -0.0033 eV⁻¹, U = 5.238 eV

Mean energy of the shell's filled levels (eV), polymorph F4, and the U at which r²SCAN+U meets HSE06: U in + (HSE06 − at U in) / (at U in + 1 − at U in)
element  measured from                       HSE06  at U in  at U in + 1  U (eV)
Eu       the mean of the filled Cl p levels  3.271  1.36     0.868        5.56



Occupation-matrix control in r²SCAN+U, polymorph F4, Eu with 7 electrons: 1 of 1 starts converged (its two orbital bases give 1 distinct high-spin filling), and the lowest 1 are listed
start                                              above lowest (eV an ion)  gap (eV)  moments (μB)
↑ x3 y3 z3 x(y2-z2) y(z2-x2) z(x2-y2) xyz, ↓ none  0.0000                    1.33      Eu +6.87,+6.86

The routes to the ground state at that U, polymorph F4. Each is named for its start, which the run is free to leave. The fillings tried have the nominal charge's count of electrons, or one within an electron of it. Where none of them beat the state that the search began with, an element's lowest filling is that state's
route                          E (eV)         gap (eV)  moments (μB)
lowest of all                  -214828.25535  1.427     Eu +6.87,-6.86
each element's lowest filling  -214828.25465  1.327     Eu +6.87,+6.86
Our code's search              -214828.25535  1.427     Eu +6.87,-6.86
U-ramping                      not converged            none

The state that goes on, after relaxation of the cell and atoms in r²SCAN+U+D4, polymorph F4
state      atoms  volume (Å³ an atom)  space group  E (eV)         gap (eV)  moments (μB)
filling 1  60     32.614               P1           -214832.58508  2.212     Eu +6.88,+6.88

The primitive cell to which the supercells and wavevectors below refer, and its spins, polymorph F4
a =  10.8747   0.0100  -0.0087  (Å; length 10.875)
b =   5.4288  11.1074  -0.0057  (Å; length 12.363)
c =   5.3995  -0.0086  16.2035  (Å; length 17.079)
element  fractional position   moment (μB)
Eu       0.9584 0.7562 0.8285  +6.88
Eu       0.4586 0.7449 0.8351  +6.88

Collinear spin orders in r²SCAN+U, polymorph F4: the lowest 10 of 10, each against parallel spins in its own supercell (rows of the matrix on the primitive cell)
supercell    spins  above parallel (meV a primitive cell)  gap (eV)
100/010/001  ud     -0.780                                 2.12
100/011/002  uddu   -0.717                                 2.22
101/010/002  uudd   -0.422                                 2.12
101/011/002  uddu   -0.415                                 2.12
100/010/002  uuud   -0.390                                 2.11
101/010/002  uuud   -0.389                                 2.11
100/011/002  uuud   -0.384                                 2.22
101/011/002  uudd   -0.370                                 2.12
101/010/002  uddu   -0.365                                 2.12
100/011/002  uudd   -0.050                                 2.22

The order that is called the lowest from here on, polymorph F4
ud in 100/010/001

Heisenberg fit, E = −Σ J s·s′ over pairs of unit spins within 13.67 Å, polymorph F4: 10 orders, rms energy 0.469 meV, rms miss of an order that is left out 0.006 meV
pair   distance (Å)  pairs a cell  J (meV)  error (meV)
Eu–Eu  5.42–5.42     1             -0.182   0.001
Eu–Eu  5.46–5.46     1             -0.179   0.001
Eu–Eu  10.87–10.87   2             -0.002   0.000
Eu–Eu  10.98–10.98   1             -0.001   0.001
Eu–Eu  11.23–11.23   1             -0.027   0.001
Eu–Eu  12.36–12.36   4             0.001    0.000

Our DFT code, HSE06, polymorph F4, the lowest order, run in supercell 100/011/002
Crystal: 120 atoms, lattice volume = 3913.737 Å³
Magnetization: 0.0000 μB (542.0000 up, 542.0000 down)
Absolute magnetization: 28.3357 μB (∫|ρ↑−ρ↓|, with the PAW one-centre terms)
E sigma→0 (E₀):  -428918.739351 eV

Our DFT code, HSE06, polymorph F4, a rival (uddu in 100/011/002), run in supercell 100/011/002
Crystal: 120 atoms, lattice volume = 3913.737 Å³
Magnetization: 0.0000 μB (542.0000 up, 542.0000 down)
Absolute magnetization: 28.3346 μB (∫|ρ↑−ρ↓|, with the PAW one-centre terms)
E sigma→0 (E₀):  -428918.739438 eV

That rival above the lowest order, polymorph F4. It is the closest among the orders that fit one supercell with the lowest, kept their moments before the hybrid and differ from it in the fitted pairs' alignments. The hybrid's difference is rounded to a hundredth of a meV
functional  meV a primitive cell
r²SCAN+U    0.063
HSE06       -0.040

Classical Monte Carlo on the fitted couplings, without anisotropy, polymorph F4. The order parameter m is the root of the spins' share in their strongest wavevector, and the other columns are the largest cell's. χ is from the net moment's mean square with nothing subtracted, so in a cell with a net moment it grows with the cell
T (K)   m, 384 spins  m, 1440 spins  m, 4480 spins  C (k_B a spin)  χ (μB/T a spin)  net moment / saturation  wavevector
0.0579  0.758         0.635          0.644          0.91            2.12             0.001                    0 0 0.3
0.0768  0.631         0.680          0.518          1.01            2.13             0.002                    0 0 0.4
0.102   0.721         0.650          0.561          0.96            2.39             0.002                    0 0 0.1
0.135   0.780         0.633          0.529          1.04            2.39             0.002                    0 0 0.1
0.18    0.734         0.568          0.553          1.10            2.22             0.003                    0 0 0.2
0.238   0.637         0.530          0.486          1.04            2.48             0.003                    0 0 0.3
0.316   0.615         0.489          0.397          1.36            2.52             0.004                    0 0 0.1
0.42    0.545         0.426          0.309          1.31            2.64             0.004                    0 0 0.4
0.557   0.379         0.238          0.161          1.20            2.95             0.005                    0 0 0.2
0.739   0.268         0.160          0.101          0.99            3.08             0.006                    0 0 0.2
0.981   0.213         0.128          0.077          0.86            3.21             0.007                    0 0 0.1

Peaks in that Monte Carlo, polymorph F4
spins  peak of m's variance (K)  maximum of smoothed C (K)  its height (k_B a spin)
384    0.14                      0.519                      1.34
1440   0.2                       0.42                       1.38
4480   0.19                      0.484                      1.32
peak of m's variance for 8 sets of couplings drawn from the fit's errors, each cooled through half as many temperatures, 384 spins (K): 0.15, 0.08, 0.03, 0.03, 0.15, 0.03, 0.11, 0.09
their standard deviation (K): 0.05
m at the lowest temperature (0.0306 K), from the smallest cell to the largest: 0.788, 0.569, 0.599
the largest cell's strongest wavevector at the 26 temperatures below the peak: 0 0 0.2 at 7; 0 0 0.4 at 7; 0 0 0.1 at 6; 0 0 0.3 at 5; others at 1
its highest m there: 0.644, too low to establish an order with one wavevector

The lowest order after its own relaxation in r²SCAN+U+D4, polymorph F4
state         atoms  volume (Å³ an atom)  space group  E (eV)         gap (eV)  moments (μB)
lowest order  60     32.614               P1           -214832.58585  2.218     Eu +6.88,-6.88


Our DFT code, the lowest of the runs with spin–orbit coupling, polymorph F4. Fully relativistic potentials give this energy a zero of its own.
Magnetization: |M| = 0.0001 μB,  M = (-0.0000, -0.0000, -0.0000) μB
E sigma→0 (E₀):  -214448.615842 eV
--- Hubbard shell moments (per corrected site; Tr N in electrons; μ in μ_B) ---
  shell 0 (Eu): Tr N=7.0050  μ_S=(-2.9674, +0.8567, -6.2362)  μ_L=(-0.0034, +0.0010, -0.0074)  μ=(-2.9708, +0.8577, -6.2436)
  shell 1 (Eu): Tr N=7.0055  μ_S=(+2.9675, -0.8567, +6.2363)  μ_L=(+0.0036, -0.0010, +0.0074)  μ=(+2.9711, -0.8577, +6.2437)



Our DFT code, high-frequency dielectric tensor by linear response in HSE06, polymorph F4, and the hybrid's share of exact exchange
  2.966   -0.016   -0.008
 -0.016    2.898   -0.002
 -0.008   -0.002    2.990
3 / trace = 3 / 8.854 = 0.339
Our DFT code warned that the k-mesh looks too coarse for this response.


The lowest order's own cell after that relaxation, and its moments over 0.3 μB, polymorph F4
a =  10.8376   0.0132  -0.0169  (Å; length 10.838)
b =   5.4137  11.0628  -0.0111  (Å; length 12.316)
c =   5.3688  -0.0087  16.1224  (Å; length 16.993)
element  fractional position   moment (μB)
Eu       0.9594 0.7558 0.8279  +6.91
Eu       0.4574 0.7454 0.8352  -6.91

Starting structure, polymorph S1289, from a relaxation in r²SCAN+rVV10 that didn't meet its tolerances
atoms  volume (Å³ an atom)
60     31.829

Our DFT code, linear response in r²SCAN+U, polymorph S1289, in a first state, with U in = Eu 4.0 eV, cell repeated 1×1×1
Crystal: 60 atoms, lattice volume = 1909.749 Å³
Eu (atom 52 and its equivalents): n₀ = 6.2961, χ₀ = -2.2705 eV⁻¹, χ = -0.1241 eV⁻¹, U = 7.429 eV
Eu (atom 53 and its equivalents): n₀ = 6.3565, χ₀ = -2.2907 eV⁻¹, χ = -0.1282 eV⁻¹, U = 7.176 eV

Our DFT code, linear response in r²SCAN+U, polymorph S1289, in the lowest state of the search below, with U in = Eu 7.3 eV, cell repeated 1×1×1
Crystal: 60 atoms, lattice volume = 1909.749 Å³
Eu (atom 52 and its equivalents): n₀ = 6.0522, χ₀ = -1.4679 eV⁻¹, χ = -0.1168 eV⁻¹, U = 7.907 eV
Eu (atom 53 and its equivalents): n₀ = 6.2398, χ₀ = -1.9514 eV⁻¹, χ = -0.1261 eV⁻¹, U = 7.442 eV



Occupation-matrix control in r²SCAN+U, polymorph S1289, Eu with 6 electrons: 12 of 12 starts converged (its two orbital bases give 11 distinct high-spin fillings), and the lowest 10 are listed
start                                              above lowest (eV an ion)  gap (eV)  moments (μB)
↑ z3 xz2 z(x2-y2) xyz x(x2-3y2) y(3x2-y2), ↓ none  0.0000                    0.08      Eu +6.03,+6.17
↑ z3 xz2 yz2 z(x2-y2) xyz x(x2-3y2), ↓ none        0.0000                    0.08      Eu +6.03,+6.17
↑ x3 y3 z3 x(y2-z2) y(z2-x2) xyz, ↓ none           0.0000                    0.08      Eu +6.03,+6.17
↑ z3 yz2 z(x2-y2) xyz x(x2-3y2) y(3x2-y2), ↓ none  0.0003                    0.09      Eu +6.03,+6.18
↑ x3 y3 z3 x(y2-z2) y(z2-x2) z(x2-y2) xyz, ↓ none  0.0024                    0.06      Eu +6.03,+6.16
↑ x3 y3 z3 x(y2-z2) z(x2-y2) xyz, ↓ none           0.0457                    0.04      Eu +6.03,+6.14
↑ x3 y3 z3 y(z2-x2) z(x2-y2) xyz, ↓ none           0.0568                    0.04      Eu +6.02,+6.15
↑ x3 y3 z3 x(y2-z2) y(z2-x2) z(x2-y2), ↓ none      0.0645                    0.04      Eu +6.02,+6.13
↑ y3 z3 x(y2-z2) y(z2-x2) z(x2-y2) xyz, ↓ none     0.0896                    0.08      Eu +6.08,+6.25
↑ x3 y3 x(y2-z2) y(z2-x2) z(x2-y2) xyz, ↓ none     0.1084                    0.00      Eu +6.08,+6.23
